# The chain-binding calculation for S1: Zr2Si3Se9O

Its self-consistent runs, the preliminary ones and those for corrections included. Energies and band edges depend on the cutoff and k-points, and different programs and functionals share no zero
| Program | Functional | Cutoff (eV) | Cell | Å³/atom | k-points | Energy (eV) | Pressure (GPa) | Largest force (eV/Å) |
| --- | --- | --- | --- | --- | --- | --- | --- | --- |
| VASP | r2scan+rvv10 | 600 | Zr2Si3O1Se9 | 65.762 | 8 | −224.04915 | −0.168 | 0.1215 |
| VASP | r2scan+rvv10 | 600 | Zr2Si3O1Se9 | 65.762 | 8 | −224.05727 | −0.120 | 0.0033 |
| VASP | r2scan+rvv10 | 600 | Zr2Si3O1Se9 | 65.236 | 8 | −224.06348 | 0.019 | 0.0081 |
| VASP | r2scan+rvv10 | 600 | Zr2Si3O1Se9 | 65.616 | 8 | −224.06122 | −0.082 | 0.0029 |
| VASP | r2scan+rvv10 | 600 | Zr2Si3O1Se9 | 87.364 | 8 | −224.04131 | −0.059 | 0.0090 |
| VASP | r2scan+rvv10 | 600 | Zr2Si3O1Se9 | 136.506 | 8 | −224.03108 | −0.037 | 0.0071 |
| VASP | r2scan+rvv10 | 600 | Zr2Si3O1Se9 | 65.268 | 8 | −224.01691 | −0.043 | 0.2830 |
| VASP | r2scan+rvv10 | 600 | Zr2Si3O1Se9 | 65.268 | 8 | −224.05782 | −0.122 | 0.0104 |
| VASP | r2scan+rvv10 | 600 | Zr2Si3O1Se9 | 64.746 | 8 | −224.06415 | 0.017 | 0.0082 |
| VASP | r2scan+rvv10 | 600 | Zr2Si3O1Se9 | 65.122 | 8 | −224.06171 | −0.085 | 0.0034 |
| VASP | r2scan+rvv10 | 600 | Zr2Si3O1Se9 | 86.810 | 8 | −224.04139 | −0.062 | 0.0067 |
| VASP | r2scan+rvv10 | 600 | Zr2Si3O1Se9 | 135.641 | 8 | −224.03114 | −0.038 | 0.0081 |
| VASP | r2scan+rvv10 | 600 | Zr2Si3O1Se9 | 64.953 | 8 | −224.04676 | −0.053 | 0.1422 |
| VASP | r2scan+rvv10 | 600 | Zr2Si3O1Se9 | 64.953 | 8 | −224.05831 | −0.123 | 0.0123 |
| VASP | r2scan+rvv10 | 600 | Zr2Si3O1Se9 | 64.433 | 8 | −224.06459 | 0.019 | 0.0080 |
| VASP | r2scan+rvv10 | 600 | Zr2Si3O1Se9 | 64.806 | 8 | −224.06222 | −0.084 | 0.0060 |
| VASP | r2scan+rvv10 | 600 | Zr2Si3O1Se9 | 86.434 | 8 | −224.04183 | −0.060 | 0.0075 |
| VASP | r2scan+rvv10 | 600 | Zr2Si3O1Se9 | 135.054 | 8 | −224.03146 | −0.037 | 0.0100 |
| VASP | r2scan | 600 | Zr6Si9O3Se27 | 25.992 | 14 | −682.11620 | 0.472 | 0.1105 |
| VASP | r2scan | 600 | Zr2Si3O1Se9 | 87.364 | 8 | −227.20686 | 0.028 | 0.0319 |
| VASP | r2scan | 600 | Zr2Si3O1Se9 | 86.810 | 8 | −227.20668 | 0.026 | 0.0321 |
| VASP | r2scan | 600 | Zr2Si3O1Se9 | 86.434 | 8 | −227.20690 | 0.028 | 0.0308 |
